# Searches of neighbouring compositions: GdHoScSnBr11

DFT here is VASP in r²SCAN+rVV10. “The potential” is a learned interatomic potential.

HoScBr6, as DFT relaxed it:
P-1; a 7.438, b 11.949, c 12.192, α 80.6, β 84.4, γ 74.4
Ho 2i 0.370 0.913 0.126
Ho 2i 0.124 0.412 0.372
Sc 2i 0.123 0.080 0.377
Sc 2i 0.623 0.420 0.877
Br 2i 0.390 0.885 0.355
Br 2i 0.632 0.700 0.111
Br 2i 0.112 0.465 0.143
Br 2i 0.115 0.779 0.137
Br 2i 0.356 0.613 0.904
Br 2i 0.651 0.029 0.102
Br 2i 0.381 0.198 0.361
Br 2i 0.091 0.113 0.159
Br 2i 0.402 0.531 0.341
Br 2i 0.136 0.719 0.612
Br 2i 0.845 0.615 0.400
Br 2i 0.140 0.037 0.596
Ho has 6 Br at 2.77–2.78 Å; Sc has 6 Br at 2.64–2.66 Å.

The relaxation of HoScBr6 on the coarser k-mesh, printed by the script:
step   energy/eV  volume/Å³  force/(eV/Å)  pressure/GPa  cycles
   1  -563.59258    1016.92         0.091         0.346       9
   2  -563.59501   1037.385        0.0893         0.066      11
   3  -563.61278   1028.051        0.0066         0.012      12

VASP's OSZICAR for HoScBr6, on the final 3×2×2 k-mesh:
       N       E                     dE             d eps       ncg     rms          rms(c)
DAV:   1    -0.564068526398E+03   -0.56407E+03   -0.63206E+00  4256   0.149E+01    0.339E+00
DAV:   2    -0.563728894089E+03    0.33963E+00   -0.82363E-01  4320   0.714E+00    0.178E+00
DAV:   3    -0.563743926281E+03   -0.15032E-01   -0.19443E-01  4344   0.154E+00    0.126E+00
DAV:   4    -0.563748089444E+03   -0.41632E-02   -0.32589E-02  4408   0.139E+00    0.346E-01
DAV:   5    -0.563745576252E+03    0.25132E-02   -0.13169E-02  4280   0.826E-01    0.115E-01
DAV:   6    -0.563745130518E+03    0.44573E-03   -0.15208E-03  4360   0.278E-01    0.664E-02
DAV:   7    -0.563745158489E+03   -0.27972E-04   -0.61411E-04  4200   0.801E-02    0.481E-02
DAV:   8    -0.563745147726E+03    0.10763E-04   -0.98616E-05  3864   0.590E-02    0.121E-02
DAV:   9    -0.563745146573E+03    0.11530E-05   -0.84651E-06  2328   0.190E-02
   1 F= -.56374515E+03 E0= -.56374515E+03  d E =-.327292E-21

GdHoBr6, as DFT relaxed it:
P-1; a 6.676, b 7.865, c 9.893, α 66.6, β 83.3, γ 72.9
Gd 2i 0.012 0.497 0.750
Ho 2i 0.986 0.003 0.250
Br 2i 0.671 0.330 0.247
Br 2i 0.328 0.166 0.747
Br 2i 0.793 0.897 0.568
Br 2i 0.206 0.286 0.066
Br 2i 0.792 0.206 0.932
Br 2i 0.794 0.389 0.566
Gd has 8 Br at 2.84–3.13 Å; Ho has 8 Br at 2.79–3.14 Å.

The relaxation of GdHoBr6 on the coarser k-mesh, printed by the script:
step   energy/eV  volume/Å³  force/(eV/Å)  pressure/GPa  cycles
   1  -336.45295     450.11        0.0678         0.532      20
   2   -336.4559     459.15        0.0695         0.136      19
   3  -336.46609    455.684        0.0067        -0.006      16

VASP's OSZICAR for GdHoBr6, on the final 4×4×3 k-mesh:
       N       E                     dE             d eps       ncg     rms          rms(c)
DAV:   1     0.161511158874E+04    0.16151E+04   -0.57662E+04 10088   0.166E+03
DAV:   2     0.118136987812E+03   -0.14970E+04   -0.14093E+04 10952   0.496E+02
DAV:   3    -0.301623469196E+03   -0.41976E+03   -0.37820E+03 16276   0.235E+02
DAV:   4    -0.354449445862E+03   -0.52826E+02   -0.51841E+02 16856   0.100E+02
DAV:   5    -0.357372424953E+03   -0.29230E+01   -0.28944E+01 18000   0.273E+01
DAV:   6    -0.357577882021E+03   -0.20546E+00   -0.20467E+00 18712   0.597E+00    0.888E+01
DAV:   7    -0.334753552759E+03    0.22824E+02   -0.22645E+01 16184   0.356E+01    0.627E+01
DAV:   8    -0.336230004547E+03   -0.14765E+01   -0.29823E+00 17184   0.206E+01    0.726E+01
DAV:   9    -0.336107861654E+03    0.12214E+00   -0.91332E-01 16976   0.545E+00    0.107E+02
DAV:  10    -0.336325962355E+03   -0.21810E+00   -0.25469E+00 16144   0.156E+01    0.495E+01
DAV:  11    -0.336414272034E+03   -0.88310E-01   -0.71354E-01 16840   0.326E+00    0.575E+01
DAV:  12    -0.336476363632E+03   -0.62092E-01   -0.25234E-01 17560   0.393E+00    0.168E+01
DAV:  13    -0.336469404674E+03    0.69590E-02   -0.32758E-02 19000   0.785E-01    0.140E+01
DAV:  14    -0.336467129608E+03    0.22751E-02   -0.23078E-02 18320   0.805E-01    0.592E+00
DAV:  15    -0.336467807145E+03   -0.67754E-03   -0.55497E-03 17768   0.310E-01    0.162E+00
DAV:  16    -0.336467952355E+03   -0.14521E-03   -0.12716E-03 19000   0.158E-01    0.805E-01
DAV:  17    -0.336467884874E+03    0.67481E-04   -0.41706E-04 19280   0.757E-02    0.453E-01
DAV:  18    -0.336467883158E+03    0.17165E-05   -0.17008E-04 18808   0.457E-02    0.112E-01
DAV:  19    -0.336467891278E+03   -0.81204E-05   -0.41747E-05 12824   0.509E-02    0.365E-01
DAV:  20    -0.336467891965E+03   -0.68641E-06   -0.17488E-05  9384   0.207E-02
   1 F= -.33646789E+03 E0= -.33646789E+03  d E =-.926039E-12  mag=    14.0000

GdSnBr5, as DFT relaxed it:
P-1; a 6.635, b 8.410, c 8.699, α 103.8, β 104.7, γ 108.7
Gd 2i 0.633 0.979 0.277
Sn 2i 0.346 0.534 0.744
Br 2i 0.979 0.313 0.316
Br 2i 0.310 0.607 0.064
Br 2i 0.036 0.172 0.694
Br 2i 0.509 0.216 0.505
Br 2i 0.313 0.081 0.065
Gd has 7 Br at 2.86–3.03 Å; Sn has 5 Br at 2.79–3.19 Å.

The relaxation of GdSnBr5 on the coarser k-mesh, printed by the script:
step   energy/eV  volume/Å³  force/(eV/Å)  pressure/GPa  cycles
   1  -281.74883    408.528        0.1228         0.798      24
   2  -281.76072     416.75        0.1235         0.335      17
   3  -281.77192     416.56         0.014         0.019      17

VASP's OSZICAR for GdSnBr5, on the final 4×3×3 k-mesh:
       N       E                     dE             d eps       ncg     rms          rms(c)
DAV:   1     0.141286399735E+04    0.14129E+04   -0.56148E+04 12968   0.585E+03
DAV:   2     0.520522731896E+02   -0.13608E+04   -0.12602E+04 14064   0.123E+03
DAV:   3    -0.273759912565E+03   -0.32581E+03   -0.30456E+03 14088   0.304E+02
DAV:   4    -0.302140154134E+03   -0.28380E+02   -0.27938E+02 14272   0.884E+01
DAV:   5    -0.303185053335E+03   -0.10449E+01   -0.10307E+01 14080   0.178E+01
DAV:   6    -0.303265712260E+03   -0.80659E-01   -0.80011E-01 13872   0.530E+00    0.826E+01
DAV:   7    -0.279929703700E+03    0.23336E+02   -0.20828E+01 10944   0.577E+01    0.581E+01
DAV:   8    -0.281467912988E+03   -0.15382E+01   -0.49293E+00 14096   0.206E+01    0.744E+01
DAV:   9    -0.281357112501E+03    0.11080E+00   -0.76826E-01 12056   0.458E+00    0.120E+02
DAV:  10    -0.281654180141E+03   -0.29707E+00   -0.20230E+00 11864   0.131E+01    0.503E+01
DAV:  11    -0.281720654676E+03   -0.66475E-01   -0.39676E-01 13128   0.323E+00    0.642E+01
DAV:  12    -0.281748363761E+03   -0.27709E-01   -0.30530E-01 12768   0.425E+00    0.446E+01
DAV:  13    -0.281774759525E+03   -0.26396E-01   -0.83716E-02 13032   0.168E+00    0.308E+01
DAV:  14    -0.281771792889E+03    0.29666E-02   -0.13523E-02 13824   0.857E-01    0.250E+01
DAV:  15    -0.281767527769E+03    0.42651E-02   -0.87459E-03 13920   0.769E-01    0.175E+01
DAV:  16    -0.281765404212E+03    0.21236E-02   -0.61517E-03 14168   0.553E-01    0.109E+01
DAV:  17    -0.281764960872E+03    0.44334E-03   -0.22663E-03 14008   0.343E-01    0.532E+00
DAV:  18    -0.281764849740E+03    0.11113E-03   -0.60896E-04 13864   0.189E-01    0.222E+00
DAV:  19    -0.281764832443E+03    0.17296E-04   -0.22386E-04 11960   0.118E-01    0.463E-01
DAV:  20    -0.281764856719E+03   -0.24276E-04   -0.12047E-04 12200   0.668E-02    0.188E-01
DAV:  21    -0.281764866210E+03   -0.94908E-05   -0.31043E-05  8096   0.381E-02    0.337E-02
DAV:  22    -0.281764869891E+03   -0.36807E-05   -0.11338E-05  5344   0.283E-02
   1 F= -.28176487E+03 E0= -.28176487E+03  d E =-.639699E-20  mag=    14.0000

HoSnBr5, as DFT relaxed it:
P21/c; a 9.811, b 7.509, c 14.921, α 90.0, β 118.3, γ 90.0
Ho 4e 0.302 0.144 0.944
Sn 4e 0.090 0.279 0.627
Br 4e 0.603 0.315 0.598
Br 4e 0.781 0.063 0.931
Br 4e 0.007 0.417 0.286
Br 4e 0.374 0.196 0.305
Br 4e 0.214 0.435 0.015
Ho has 6 Br at 2.74–2.83 Å; Sn has 6 Br at 2.80–3.27 Å.

The relaxation of HoSnBr5 on the coarser k-mesh, printed by the script:
step   energy/eV  volume/Å³  force/(eV/Å)  pressure/GPa  cycles
   1  -532.79836    958.519        0.1103         0.325      11
   2  -532.79857     977.81        0.1128         0.077      11
   3  -532.81742    967.674        0.0106         0.017      10

VASP's OSZICAR for HoSnBr5, on the final 3×3×2 k-mesh:
       N       E                     dE             d eps       ncg     rms          rms(c)
DAV:   1    -0.532806621849E+03   -0.53281E+03   -0.63593E+00  4458   0.149E+01    0.243E+00
DAV:   2    -0.532802827039E+03    0.37948E-02   -0.43907E-01  4784   0.622E+00    0.158E+00
DAV:   3    -0.532816318996E+03   -0.13492E-01   -0.12521E-01  4794   0.201E+00    0.900E-01
DAV:   4    -0.532820092988E+03   -0.37740E-02   -0.15999E-02  4800   0.118E+00    0.218E-01
DAV:   5    -0.532819843129E+03    0.24986E-03   -0.29358E-03  4800   0.382E-01    0.904E-02
DAV:   6    -0.532819914926E+03   -0.71797E-04   -0.24780E-04  4152   0.162E-01    0.422E-02
DAV:   7    -0.532819643586E+03    0.27134E-03   -0.22247E-04  3890   0.792E-02    0.127E-02
DAV:   8    -0.532819668754E+03   -0.25168E-04   -0.11526E-05  2208   0.535E-02    0.660E-03
DAV:   9    -0.532819630366E+03    0.38388E-04   -0.71948E-06  1954   0.296E-02    0.351E-03
DAV:  10    -0.532819631957E+03   -0.15906E-05   -0.46309E-06  1792   0.428E-02
   1 F= -.53281963E+03 E0= -.53281963E+03  d E =-.103205E-11

The lowest states of the two searches for ScSnBr5, in the potential:
group  atoms  Å³/atom  meV/atom
P-1       14    31.16       0.0
P21/c     28    31.90       1.0
P21/c     28    31.90       1.0
P-1       14    31.22       3.4
P-1       14    31.22       3.8
P-1       14    31.47       4.1
P-1       42    31.41       4.1
Cmcm      14    29.28       9.5
P-1       28    32.85      12.6
P21/c     28    32.93      14.6
P-1       28    32.94      14.7
P-1       14    32.57      15.3

The lowest of them:
P-1; a 6.530, b 7.035, c 10.316, α 103.5, β 104.6, γ 97.8
Sc 2i 0.664 0.556 0.193
Sn 2i 0.817 0.159 0.396
Br 2i 0.700 0.376 0.946
Br 2i 0.029 0.458 0.308
Br 2i 0.464 0.210 0.211
Br 2i 0.099 0.109 0.814
Br 2i 0.621 0.752 0.428
Sc has 6 Br at 2.60–2.67 Å; Sn has 4 Br at 2.73–3.10 Å.

The lowest states of the two searches for Sc2SnBr8, in the potential:
group  atoms  Å³/atom  meV/atom
P-1       22    30.47       0.0
P-1       22    30.88       0.1
P-1       22    30.88       0.1
P1        22    31.04       8.2
P-1       22    31.78       9.5
P1        22    31.07       9.9
P21       44    31.37      10.1
P21       44    31.38      10.1
P2        11    31.45      10.3
P1        22    31.44      10.3
P-1       22    31.40      11.2
P-1       22    31.28      11.6

The lowest of them:
P-1; a 6.549, b 7.217, c 15.796, α 85.3, β 81.5, γ 65.2
Sc 2i 0.665 0.840 0.260
Sc 2i 0.919 0.082 0.616
Sn 2i 0.391 0.758 0.065
Br 2i 0.743 0.551 0.943
Br 2i 0.788 0.969 0.112
Br 2i 0.666 0.526 0.184
Br 2i 0.078 0.621 0.297
Br 2i 0.666 0.135 0.348
Br 2i 0.233 0.072 0.242
Br 2i 0.054 0.226 0.471
Br 2i 0.495 0.302 0.595
Sc has 6 Br at 2.58–2.68 Å; Sn has 3 Br at 2.73–2.74 Å.

The lowest states of the two searches for ScSn2Br7, in the potential:
group  atoms  Å³/atom  meV/atom
P-1       20    30.07       0.0
P-1       20    30.07       0.0
P-1       20    29.89       1.9
P-1       20    29.89       1.9
Cm        10    29.75       3.3
Cm        10    29.75       3.3
P1        40    29.78       3.4
P-1       20    31.00       7.2
P1        30    30.18       7.6
P1        30    30.23       8.4
Pm        20    29.77       9.4
P-1       20    32.67       9.6

The lowest of them:
P-1; a 6.836, b 7.975, c 11.957, α 90.2, β 104.8, γ 106.8
Sc 2i 0.990 0.251 0.003
Sn 2i 0.229 0.555 0.394
Sn 2i 0.842 0.981 0.663
Br 2i 0.982 0.224 0.504
Br 2i 0.497 0.871 0.361
Br 2i 0.730 0.928 0.910
Br 2i 0.861 0.216 0.185
Br 2i 0.460 0.612 0.628
Br 2i 0.725 0.438 0.915
Br 2i 0.882 0.721 0.188
Sc has 6 Br at 2.54–2.71 Å; Sn has 5 or 7 Br at 2.75–3.26 Å.

The lowest states of the two searches for GdSnBr5, in the potential:
group  atoms  Å³/atom  meV/atom
P-1       14    29.18       0.0
P-1       28    29.18       0.0
P-1       14    29.14       0.1
P-1       14    29.14       0.1
C2/m      14    29.03       3.3
C2/m      14    29.03       3.3
P1        28    28.98       5.5
P1        28    28.99       5.5
Cm        28    28.99       7.3
P-1       14    29.48       7.6
P1        28    28.97       8.2
P1        21    29.01      10.3

The lowest of them:
P-1; a 6.600, b 8.400, c 8.644, α 104.0, β 105.5, γ 108.7
Gd 2i 0.638 0.982 0.281
Sn 2i 0.348 0.536 0.743
Br 2i 0.981 0.316 0.317
Br 2i 0.312 0.608 0.062
Br 2i 0.032 0.173 0.689
Br 2i 0.508 0.216 0.505
Br 2i 0.312 0.079 0.063
Gd has 8 Br at 2.86–3.39 Å; Sn has 5 Br at 2.77–3.17 Å.

The lowest states of the two searches for HoSnBr5, in the potential:
group  atoms  Å³/atom  meV/atom
P21/c     28    34.23       0.0
P21/c     28    34.23       0.0
P-1       14    29.05       0.1
P-1       14    29.03       0.1
P21       28    34.01       3.3
P1        28    34.03       3.5
P1        28    34.09       3.9
P1        28    34.27       4.4
P21/m     14    31.82       8.2
Ama2      42    31.81       8.3
Cc        28    31.79       8.3
P1        21    29.15      10.2

The lowest of them:
P21/c; a 9.789, b 7.454, c 14.949, α 90.0, β 118.5, γ 90.0
Ho 4e 0.300 0.646 0.444
Sn 4e 0.090 0.777 0.127
Br 4e 0.605 0.813 0.096
Br 4e 0.782 0.560 0.431
Br 4e 0.005 0.916 0.786
Br 4e 0.372 0.698 0.804
Br 4e 0.213 0.938 0.516
Ho has 6 Br at 2.74–2.82 Å; Sn has 6 Br at 2.77–3.27 Å.

The lowest of them:
Cm; a 15.680, b 8.384, c 20.966, α 90.0, β 111.8, γ 90.0
Gd 2a 0.964 0.500 0.920
Gd 2a 0.035 0.000 0.567
Gd 4b 0.725 0.251 0.448
Gd 4b 0.151 0.750 0.800
Gd 2a 0.963 0.000 0.920
Gd 2a 0.034 0.500 0.567
Sn 4b 0.821 0.754 0.091
Sn 2a 0.622 0.500 0.231
Sn 2a 0.081 0.500 0.222
Br 4b 0.576 0.252 0.005
Br 2a 0.149 0.000 0.900
Br 4b 0.335 0.751 0.928
Br 2a 0.275 0.000 0.788
Br 2a 0.747 0.000 0.149
Br 4b 0.954 0.741 0.223
Br 2a 0.942 0.000 0.071
Br 4b 0.964 0.250 0.820
Br 2a 0.222 0.000 0.546
Br 4b 0.037 0.750 0.469
Br 2a 0.100 0.000 0.365
Br 4b 0.733 0.251 0.299
Br 4b 0.909 0.751 0.579
Br 2a 0.030 0.000 0.715
Br 4b 0.156 0.749 0.652
Br 2a 0.850 0.500 0.437
Br 2a 0.150 0.500 0.900
Br 2a 0.276 0.500 0.788
Br 2a 0.737 0.500 0.147
Br 2a 0.948 0.500 0.071
Br 2a 0.221 0.500 0.545
Br 2a 0.099 0.500 0.364
Br 2a 0.030 0.500 0.715
Br 2a 0.848 0.000 0.435
Gd has 9 Br at 2.89–3.32 Å; Sn has 4 to 6 Br at 2.75–3.14 Å.

The lowest states of the two searches for Ho2SnBr8, in the potential:
group  atoms  Å³/atom  meV/atom
P-1       22    33.93       0.0
P1        11    32.32       3.3
P1        11    32.32       3.3
P-1       22    31.55       4.4
P-1       22    32.30       5.4
P21       44    34.31       5.8
P2        11    34.36       5.9
P2/c      22    34.30       6.6
C2        11    34.24       6.7
P2        22    34.27       7.2
P1        22    34.33       7.3
P-1       22    32.33       7.4

The lowest of them:
P-1; a 7.038, b 7.894, c 14.478, α 98.5, β 97.4, γ 107.4
Ho 2i 0.497 0.604 0.879
Ho 2i 0.996 0.704 0.746
Sn 2i 0.561 0.201 0.426
Br 2i 0.729 0.699 0.060
Br 2i 0.260 0.584 0.191
Br 2i 0.247 0.801 0.927
Br 2i 0.256 0.107 0.190
Br 2i 0.756 0.105 0.578
Br 2i 0.262 0.996 0.696
Br 2i 0.206 0.395 0.436
Br 2i 0.231 0.482 0.705
Ho has 6 Br at 2.70–2.83 Å; Sn has 3 Br at 2.75–2.83 Å.

The lowest states of the two searches for GdSn2Br7, in the potential:
group  atoms  Å³/atom  meV/atom
Cc        20    30.86       0.0
Cc        20    30.81       0.0
Cc        20    30.27       0.2
Cc        20    30.28       0.2
P1        20    30.47       0.6
P1        20    31.04       0.6
P1        20    31.17       1.2
P1        20    29.82       2.1
P1        20    29.82       2.1
P1        30    31.28       2.6
Pmc21     20    29.73       5.1
P1        20    30.23       5.9

The lowest of them:
Cc; a 22.827, b 7.022, c 7.862, α 90.0, β 101.6, γ 90.0
Gd 4a 0.758 0.759 0.458
Sn 4a 0.915 0.817 0.881
Sn 4a 0.574 0.265 0.691
Br 4a 0.518 0.084 0.924
Br 4a 0.648 0.451 0.958
Br 4a 0.667 0.991 0.787
Br 4a 0.808 0.918 0.169
Br 4a 0.891 0.314 0.044
Br 4a 0.777 0.411 0.293
Br 4a 0.989 0.076 0.771
Gd has 7 Br at 2.84–3.00 Å; Sn has 4 Br at 2.73–3.25 Å (uncounted ones from 3.27).

The lowest states of the two searches for GdHoBr6, in the potential:
group  atoms  Å³/atom  meV/atom
P-1       16    28.13       0.0
P-1       16    28.13       0.0
P21/m     16    28.13       0.1
P21/m     16    28.14       0.1
Ama2      32    28.13       0.1
P21/m     16    28.13       0.1
P21/m     16    28.13       0.1
P1        32    28.13       0.6
P1        32    28.13       0.6
Pm        32    28.14       0.6
Cm        32    28.14       0.6
P1        32    28.14       0.6

The lowest of them:
P-1; a 6.652, b 7.881, c 9.816, α 66.3, β 83.2, γ 72.8
Gd 2i 0.013 0.497 0.750
Ho 2i 0.984 0.004 0.250
Br 2i 0.670 0.331 0.247
Br 2i 0.330 0.166 0.748
Br 2i 0.794 0.897 0.567
Br 2i 0.205 0.287 0.066
Br 2i 0.793 0.207 0.932
Br 2i 0.794 0.390 0.566
Gd has 8 Br at 2.83–3.09 Å; Ho has 8 Br at 2.79–3.10 Å.

The lowest states of the two searches for HoScBr6, in the potential:
group  atoms  Å³/atom  meV/atom
P-1       32    31.78       0.0
P-1       16    31.79       0.1
P-1       16    31.79       0.1
P-1       16    31.80       0.1
P-1       16    31.78       0.1
P-1       32    31.81       0.2
P-1       32    31.80       0.2
P-1       16    32.00       0.8
P2/m      16    32.05       0.9
P2/m      16    32.04       0.9
P-1       32    31.84       0.9
P-1       32    31.87       1.2

The lowest of them:
P-1; a 7.410, b 11.860, c 12.197, α 80.5, β 84.8, γ 74.4
Ho 2i 0.371 0.912 0.127
Ho 2i 0.124 0.412 0.372
Sc 2i 0.122 0.079 0.377
Sc 2i 0.623 0.421 0.878
Br 2i 0.387 0.883 0.356
Br 2i 0.633 0.699 0.111
Br 2i 0.112 0.465 0.142
Br 2i 0.114 0.778 0.135
Br 2i 0.356 0.615 0.904
Br 2i 0.654 0.028 0.102
Br 2i 0.382 0.196 0.362
Br 2i 0.091 0.114 0.159
Br 2i 0.406 0.530 0.340
Br 2i 0.137 0.719 0.613
Br 2i 0.846 0.617 0.400
Br 2i 0.143 0.036 0.596
Ho has 6 Br at 2.77–2.78 Å; Sc has 6 Br at 2.64–2.65 Å.

The lowest states of the two searches for GdScBr6, in the potential:
group  atoms  Å³/atom  meV/atom
P1        24    32.37       0.0
P-1       32    32.30       0.0
P21/m     32    32.63       0.1
P-1       32    32.59       0.3
P-1       32    32.38       0.3
P-1       32    32.38       0.3
P-1       16    32.41       0.4
P-1       16    32.41       0.4
P-1       16    32.40       0.4
P-1       16    32.39       0.4
P1        24    32.44       0.5
P-1       32    32.50       0.5

The lowest of them:
P1; a 7.433, b 10.125, c 11.959, α 113.1, β 105.2, γ 96.0
Gd 0.988 0.491 0.324
Gd 0.342 0.840 0.334
Gd 0.005 0.498 0.674
Sc 0.658 0.158 0.991
Sc 0.667 0.165 0.674
Sc 0.342 0.839 0.999
Br 0.722 0.983 0.782
Br 0.384 0.621 0.423
Br 0.395 0.643 0.793
Br 0.925 0.680 0.549
Br 0.290 0.025 0.895
Br 0.297 0.038 0.561
Br 0.412 0.659 0.108
Br 0.037 0.292 0.777
Br 0.028 0.284 0.099
Br 0.595 0.337 0.882
Br 0.948 0.707 0.232
Br 0.971 0.715 0.897
Br 0.062 0.306 0.447
Br 0.710 0.970 0.092
Br 0.732 0.981 0.468
Br 0.282 0.023 0.208
Br 0.612 0.360 0.580
Br 0.598 0.351 0.196
Gd has 6 Br at 2.81–2.82 Å; Sc has 6 Br at 2.64–2.65 Å.

The lowest states of the two searches for GdHoScBr9, in the potential:
group  atoms  Å³/atom  meV/atom
P1        24    32.97       0.0
P1        24    32.96       0.0
P-1       24    32.99       0.1
P-1       24    32.98       0.1
P1        24    33.00       0.1
P1        24    32.97       0.1
P1        24    33.14       0.1
P1        24    33.00       0.2
P1        24    33.00       0.2
P-1       24    32.99       0.2
P-1       24    32.99       0.2
P-1       24    33.02       0.3

The lowest of them:
P1; a 7.464, b 10.202, c 12.048, α 113.2, β 105.5, γ 95.6
Gd 0.008 0.508 0.675
Gd 0.662 0.161 0.001
Ho 0.006 0.510 0.334
Ho 0.656 0.160 0.659
Sc 0.334 0.835 0.010
Sc 0.331 0.835 0.328
Br 0.965 0.708 0.901
Br 0.396 0.658 0.121
Br 0.389 0.648 0.428
Br 0.396 0.647 0.806
Br 0.963 0.708 0.231
Br 0.944 0.694 0.555
Br 0.620 0.377 0.221
Br 0.080 0.327 0.452
Br 0.043 0.289 0.762
Br 0.052 0.301 0.118
Br 0.616 0.373 0.570
Br 0.584 0.342 0.877
Br 0.272 0.024 0.532
Br 0.720 0.974 0.776
Br 0.702 0.961 0.108
Br 0.699 0.962 0.437
Br 0.273 0.021 0.910
Br 0.268 0.011 0.217
Gd has 6 Br at 2.81–2.82 Å; Ho has 6 Br at 2.77–2.78 Å; Sc has 6 Br at 2.64–2.65 Å.
